# Optical properties: Sr3Sn2Mo7O28, polymorph S45

The nominal charges in Sr3Sn2Mo7O28 are Sr +2, Sn +4, Mo +6 and O -2.

Optical properties of Sr3Sn2Mo7O28 in polymorph S45
Structure: S45 (P1), 40 atoms
Method: independent electrons in r²SCAN+rVV10, shifted by 1.06 eV to HSE06's gap
Left out: excitons, local fields (not in the ±; a field response has them), transitions that need a phonon, spin–orbit coupling in the spectrum, bands over 26 eV up


VASP, static dielectric tensor before the shift
     E(ev)        X           Y           Z          XY          YZ          ZX
    0.000000    3.817749    3.864871    3.825763   -0.018955    0.054278   -0.032594

VASP, HSE06's levels at the band edges (eV)
 k-point     5 :       0.5000    0.2500    0.0000
  band No.  band energies     occupation
    161      -0.1445      2.00000
    162       0.0250      2.00000
    163       4.9841      0.00000
    164       5.1760      0.00000
 k-point     6 :       0.5000    0.0000    0.5000
  band No.  band energies     occupation
    161      -0.1048      2.00000
    162       0.0052      2.00000
    163       4.8861      0.00000
    164       5.1666      0.00000

Direct transitions in r²SCAN+rVV10, with oscillator strengths f along x, y, z
lowest: 3.826 eV at (0.5, 0, 0.5), (O p 95%) → (Mo d 58% and O p 26%), f = 0.0041, 0.0005, 0.0128
lowest with f ≥ 0.05: 4.130 eV at (0.5, 0, 0.5), (O p 96%) → (Mo d 58% and O p 26%), f = 0.0640, 0.0008, 0.0092

First and highest prominent peaks of the mean ε₂ below 15 eV
6.18 eV: 5.81, O p → Mo d 60% and O p → O p 27%
9.34 eV: 4.76, O p → Mo d 43% and O p → O p 24%

Highest prominent peak of the loss function below 25 eV
13.5 eV: 0.80
at the end of that range it is higher, 0.81, so that peak isn't the main loss
the last 2 eV aren't reliable (no local fields, and the bands are running out)

Colour of daylight after 10 µm (CIELAB)
after the shift: L* 100, a* 0, b* 0
with no shift: L* 100, a* 0, b* 0

Values (± is the change between k-meshes, and at least the last digit)
Gap in r²SCAN+rVV10 (eV): 3.80
Gap in HSE06 (eV): 4.86 ± 0.06
Least direct gap after the shift (eV): 4.88 ± 0.06
Gap in HSE06 with r²SCAN's spin–orbit change (eV): 4.86 ± 0.06
Mean electronic permittivity after the shift: 3.50 ± 0.05
Most that the missing bands could add to it, by the sum rule: 0.41
Mean permittivity with no shift: 3.84
Mean index at 589 nm: 1.915 ± 0.015
Birefringence at 589 nm without local fields: 0.033 ± 0.002
Abbe number: 28 ± 1
Energy at which absorption first reaches 1 per µm (eV): 4.99 ± 0.06
Absorption 0.5 eV above the least direct gap (1/µm): 5.9 ± 0.3
Exciton's radius in the hydrogen model (Å): 0.9 (under the model's least radius, 8; binding: no value)



Wall time and hardware
Rough PBE steps, only to start the orbitals (for the spectrum), in VASP at 600 eV, 40 atoms of S45 (P1), 10 k-points, 198 bands: 297 s on 16 CPU cores (AMD EPYC)
r²SCAN+rVV10, self-consistent (for the spectrum), in VASP at 600 eV, 40 atoms of S45 (P1), 10 k-points, 198 bands: 434 s on 16 CPU cores (AMD EPYC)
r²SCAN+rVV10, dielectric function at the held density (for the spectrum), in VASP at 600 eV, 40 atoms of S45 (P1), 5 k-points, 360 bands: 264 s on 16 CPU cores (AMD EPYC)
r²SCAN+rVV10, dielectric function at the held density (for the spectrum), in VASP at 600 eV, 40 atoms of S45 (P1), 20 k-points, 368 bands: 1003 s on 16 CPU cores (AMD EPYC)
r²SCAN+rVV10, dipoles at single k-points at the held density (for the spectrum), in VASP at 600 eV, 40 atoms of S45 (P1), 3 k-points, 208 bands: 197 s on 16 CPU cores (AMD EPYC)
Rough PBE steps, only to start the orbitals (for HSE06's gap), in VASP at 500 eV, 40 atoms of S45 (P1), 4 k-points, 198 bands: 130 s on 16 CPU cores (AMD EPYC)
r²SCAN, self-consistent (for HSE06's gap), in VASP at 500 eV, 40 atoms of S45 (P1), 4 k-points, 198 bands: 154 s on 16 CPU cores (AMD EPYC)
r²SCAN, continued with the band edges' points (for HSE06's gap), in VASP at 500 eV, 40 atoms of S45 (P1), 6 k-points, 198 bands: 266 s on 16 CPU cores (AMD EPYC)
HSE06, self-consistent from converged r²SCAN orbitals (for HSE06's gap), in VASP at 500 eV, 40 atoms of S45 (P1), 6 k-points, 192 bands: 2035 s on 16 CPU cores (AMD EPYC)
Rough PBE steps, only to start the orbitals (for the error bar of HSE06's gap), in VASP at 500 eV, 40 atoms of S45 (P1), 1 k-point, 200 bands: 29 s on 16 CPU cores (Intel(R) Xeon(R) Processor)
r²SCAN, self-consistent (for the error bar of HSE06's gap), in VASP at 500 eV, 40 atoms of S45 (P1), 1 k-point, 200 bands: 46 s on 16 CPU cores (Intel(R) Xeon(R) Processor)
r²SCAN, continued with the band edges' points (for the error bar of HSE06's gap), in VASP at 500 eV, 40 atoms of S45 (P1), 3 k-points, 200 bands: 140 s on 16 CPU cores (Intel(R) Xeon(R) Processor)
HSE06, self-consistent from converged r²SCAN orbitals (for the error bar of HSE06's gap), in VASP at 500 eV, 40 atoms of S45 (P1), 3 k-points, 192 bands: 269 s on 16 CPU cores (Intel(R) Xeon(R) Processor)
Rough PBE steps, only to start the orbitals (for the spin–orbit change), in VASP at 500 eV, 40 atoms of S45 (P1), 4 k-points, 198 bands: 127 s on 16 CPU cores (Intel(R) Xeon(R) Processor @ 2.80GHz)
r²SCAN, self-consistent (for the spin–orbit change), in VASP at 500 eV, 40 atoms of S45 (P1), 4 k-points, 198 bands: 186 s on 16 CPU cores (Intel(R) Xeon(R) Processor @ 2.80GHz)
r²SCAN, continued with the band edges' points (for the spin–orbit change), in VASP at 500 eV, 40 atoms of S45 (P1), 6 k-points, 198 bands: 275 s on 16 CPU cores (Intel(R) Xeon(R) Processor @ 2.80GHz)
Rough PBE steps, only to start the orbitals of spinors (for the spin–orbit change), in VASP at 500 eV, 40 atoms of S45 (P1), 4 k-points, 396 bands: 764 s on 16 CPU cores (Intel(R) Xeon(R) Processor @ 2.80GHz)
r²SCAN with spin–orbit coupling, self-consistent (for the spin–orbit change), in VASP at 500 eV, 40 atoms of S45 (P1), 4 k-points, 396 bands: 1417 s on 16 CPU cores (Intel(R) Xeon(R) Processor @ 2.80GHz)
r²SCAN with spin–orbit coupling, continued with the band edges' points (for the spin–orbit change), in VASP at 500 eV, 40 atoms of S45 (P1), 6 k-points, 396 bands: 1249 s on 16 CPU cores (Intel(R) Xeon(R) Processor @ 2.80GHz)

Further known sources of error: the limited number of empty bands.
